# Phonons of BaBrCl in DFT: BaSr2Br3Cl3

Calculated with VASP (r²SCAN+rVV10) and phonopy.

## The displacements

| Run | Atom | Displacement (Å) | Energy above the undisplaced cell (meV) | Restoring force over displacement (eV/Å²) | Electronic steps |
| --- | --- | --- | --- | --- | --- |
| 1 | Cl 1 | −0.0129 −0.0153 0.0000 | 0.78 | 3.356 | 10 |
| 2 | Cl 1 | 0.0130 0.0000 −0.0152 | 0.42 | 3.554 | 10 |
| 3 | Br 17 | −0.0129 −0.0153 0.0000 | 0.53 | 2.328 | 10 |
| 4 | Br 17 | 0.0130 0.0000 −0.0152 | 0.38 | 2.114 | 10 |
| 5 | Ba 33 | −0.0129 −0.0153 0.0000 | 0.82 | 4.144 | 10 |
| 6 | Ba 33 | 0.0130 0.0000 −0.0152 | 0.95 | 4.968 | 11 |
| 7 | Cl 1 | 0.0129 0.0153 0.0000 | 0.56 | 3.358 | 10 |
| 8 | Cl 1 | −0.0130 0.0000 0.0152 | 0.99 | 3.472 | 10 |
| 9 | Br 17 | 0.0129 0.0153 0.0000 | 0.41 | 2.303 | 10 |
| 10 | Br 17 | −0.0130 0.0000 0.0152 | 0.46 | 2.102 | 11 |
| 11 | Ba 33 | 0.0129 0.0153 0.0000 | 0.85 | 4.190 | 10 |
| 12 | Ba 33 | −0.0130 0.0000 0.0152 | 1.05 | 5.005 | 10 |

## The run that the report quotes

```
DAV:   4    -0.873765739520E+03   -0.47249E-02   -0.58865E-02   640   0.599E-01    0.428E-01
DAV:   5    -0.873762206330E+03    0.35332E-02   -0.16339E-02   672   0.285E-01    0.155E-01
DAV:   6    -0.873762552586E+03   -0.34626E-03   -0.18431E-03   584   0.106E-01    0.784E-02
DAV:   7    -0.873762712442E+03   -0.15986E-03   -0.92273E-04   648   0.570E-02    0.748E-02
DAV:   8    -0.873762602468E+03    0.10997E-03   -0.37865E-04   640   0.445E-02    0.145E-02
DAV:   9    -0.873762603110E+03   -0.64136E-06   -0.89894E-05   592   0.169E-02    0.963E-03
DAV:  10    -0.873762603771E+03   -0.66091E-06   -0.51964E-06   456   0.664E-03
   1 F= -.87376260E+03 E0= -.87376260E+03  d E =-.281289E-24
```

```
  FREE ENERGIE OF THE ION-ELECTRON SYSTEM (eV)
  ---------------------------------------------------
  free  energy   TOTEN  =      -873.76260377 eV

  energy  without entropy=     -873.76260377  energy(sigma->0) =     -873.76260377
 POSITION                                       TOTAL-FORCE (eV/Angst)
 -----------------------------------------------------------------------------------
      9.30344     -1.20015     -0.63676        -0.002345     -0.000000      0.013509
      9.30344     -6.00076     -0.63676         0.007765      0.001811     -0.012337
      1.16796     -1.20015     -0.63676         0.008282      0.000000     -0.012641
      1.16796     -6.00076     -0.63676         0.007765     -0.001811     -0.012337
      6.96753     -3.60045      0.63676        -0.006400      0.001239      0.008971
      6.96753     -8.40106      0.63676        -0.009212      0.000769      0.011536
     -1.16796     -3.60045      0.63676        -0.009212     -0.000769      0.011536
     -1.16796     -8.40106      0.63676        -0.006400     -0.001239      0.008971
      5.23570     -1.20015      5.38010        -0.009234     -0.000000      0.017616
      5.23570     -6.00076      5.38010         0.009457     -0.002002      0.013268
      5.23570     -1.20015     -4.10659         0.009749     -0.000000      0.013060
      5.23570     -6.00076     -4.10659         0.009457      0.002002      0.013268
      2.89979     -3.60045      4.10659        -0.014571      0.012463     -0.000180
      2.89979     -8.40106      4.10659        -0.008091     -0.000300     -0.012477
      2.89979     -3.60045     -5.38010        -0.008091      0.000300     -0.012477
      2.89979     -8.40106     -5.38010        -0.014571     -0.012463     -0.000180
      8.37641     -1.20015     -6.37701         0.002280      0.000000      0.006310
      0.24092     -6.00076      3.10968         0.003692     -0.000466      0.000875
      8.37641     -1.20015      3.10968         0.006500     -0.000000     -0.001381
      8.37641     -6.00076      3.10968         0.003692      0.000466      0.000875
     -0.24092     -3.60045     -3.10968        -0.003112     -0.001338     -0.000329
     -0.24092     -8.40106     -3.10968        -0.009231      0.001686      0.002535
      7.89456     -3.60045     -3.10968        -0.009231     -0.001686      0.002535
     -0.24092     -8.40106      6.37701        -0.003112      0.001338     -0.000329
      4.30867     -1.20015      1.63366         0.006068      0.000000     -0.004958
      4.30867     -6.00076      1.63366         0.004219     -0.001508     -0.001991
     12.44416     -1.20015      1.63366         0.002251     -0.000000     -0.001480
      4.30867     -6.00076     -7.85302         0.004219      0.001508     -0.001991
      3.82682     -3.60045      7.85302        -0.007253      0.000306      0.003298
     -4.30867     -8.40106     -1.63366        -0.002958     -0.000202      0.000307
      3.82682     -3.60045     -1.63366        -0.002958      0.000202      0.000307
      3.82682     -8.40106     -1.63366        -0.007253     -0.000306      0.003298
     10.26899     -1.20015     -3.56903         0.062562     -0.000000     -0.080785
      2.14652     -6.00076      5.90248         0.001974      0.000773     -0.007529
      2.14652     -1.20015     -3.58421        -0.002939     -0.000000     -0.002510
      2.14652     -6.00076     -3.58421         0.001974     -0.000773     -0.007529
      5.98896     -3.60045      3.58421        -0.005668      0.005295      0.007883
      5.98896     -8.40106      3.58421         0.001054      0.000321      0.000028
      5.98896     -3.60045     -5.90248         0.001054     -0.000321      0.000028
     -2.14652     -8.40106      3.58421        -0.005668     -0.005295      0.007883
      6.21427     -1.20015      8.32756        -0.000399     -0.000000     -0.002535
     -1.92122     -6.00076     -1.15913        -0.001655      0.002181      0.005145
      6.21427     -1.20015     -1.15913        -0.014065     -0.000000      0.009116
      6.21427     -6.00076     -1.15913        -0.001655     -0.002181      0.005145
      1.92122     -3.60045      1.15913         0.002742      0.002505      0.002187
      1.92122     -8.40106      1.15913         0.002893      0.005888      0.002148
     10.05671     -3.60045      1.15913         0.002893     -0.005888      0.002148
      1.92122     -8.40106     -8.32756         0.002742     -0.002505      0.002187
 -----------------------------------------------------------------------------------
    total drift:                                0.000042      0.000011      0.000199
```

## Frequencies at the wave vectors that the supercell holds, in THz

(0.250, 0.500, 0.500): 1.55 1.55 1.65 1.65 1.67 1.67 1.69 1.69 2.32 2.32 2.40 2.40 2.59 2.59 2.66 2.66 2.76 2.76 2.77 2.77 3.03 3.03 3.32 3.32 4.52 4.52 4.69 4.69 5.11 5.11 5.44 5.44 5.69 5.69 5.74 5.74

(0.500, 0.000, 0.000): 1.73 1.73 1.81 1.81 1.90 1.90 2.02 2.02 2.29 2.29 2.36 2.36 2.49 2.49 2.60 2.60 2.61 2.61 3.00 3.00 3.14 3.14 3.19 3.19 4.48 4.48 4.51 4.51 5.26 5.26 5.35 5.35 5.57 5.57 5.59 5.59

Further known sources of error: the mesh of k-points or wave vectors.
